# Excerpts of the magnetic runs: Eu3Nb4CrO16 (part 2 of 2)

These runs are our DFT code's, and start from VASP's structure. Unless another functional is named they are based on r²SCAN, with a Hubbard U where the polymorph has one.

The nominal charges in Eu3Nb4CrO16 are Eu +3, Nb +5, Cr +3 and O -2.

Our DFT code, linear response in r²SCAN+U, polymorph S4, in the lowest state of an earlier search, with U in = Cr 3.65 eV, Eu 3.58 eV, cell repeated 2×1×1
Crystal: 96 atoms, lattice volume = 1177.805 Å³
Cr (atom 32 and its equivalents): n₀ = 4.1774, χ₀ = -0.2068 eV⁻¹, χ = -0.1187 eV⁻¹, U = 3.590 eV
Cr (atom 33 and its equivalents): n₀ = 4.1774, χ₀ = -0.2068 eV⁻¹, χ = -0.1187 eV⁻¹, U = 3.589 eV
Eu (atom 42 and its equivalents): n₀ = 6.0980, χ₀ = -0.0536 eV⁻¹, χ = -0.0466 eV⁻¹, U = 2.827 eV
Eu (atom 43 and its equivalents): n₀ = 6.0998, χ₀ = -0.0618 eV⁻¹, χ = -0.0516 eV⁻¹, U = 3.202 eV
Eu (atom 44 and its equivalents): n₀ = 6.0980, χ₀ = -0.0536 eV⁻¹, χ = -0.0465 eV⁻¹, U = 2.826 eV
Eu (atom 45 and its equivalents): n₀ = 6.0998, χ₀ = -0.0618 eV⁻¹, χ = -0.0516 eV⁻¹, U = 3.203 eV
Eu (atom 46 and its equivalents): n₀ = 6.0980, χ₀ = -0.0568 eV⁻¹, χ = -0.0486 eV⁻¹, U = 2.976 eV
Eu (atom 47 and its equivalents): n₀ = 6.0980, χ₀ = -0.0568 eV⁻¹, χ = -0.0486 eV⁻¹, U = 2.976 eV

Our DFT code, linear response in r²SCAN+U, polymorph S4, in the lowest state of the search below, with U in = Cr 3.59 eV, Eu 3.0 eV, cell repeated 2×1×1
Crystal: 96 atoms, lattice volume = 1177.805 Å³
Cr (atom 32 and its equivalents): n₀ = 4.1791, χ₀ = -0.2082 eV⁻¹, χ = -0.1189 eV⁻¹, U = 3.606 eV
Cr (atom 33 and its equivalents): n₀ = 4.1791, χ₀ = -0.2082 eV⁻¹, χ = -0.1189 eV⁻¹, U = 3.606 eV
Eu (atom 42 and its equivalents): n₀ = 6.1095, χ₀ = -0.0629 eV⁻¹, χ = -0.0522 eV⁻¹, U = 3.256 eV
Eu (atom 43 and its equivalents): n₀ = 6.1130, χ₀ = -0.0772 eV⁻¹, χ = -0.0600 eV⁻¹, U = 3.704 eV
Eu (atom 44 and its equivalents): n₀ = 6.1094, χ₀ = -0.0628 eV⁻¹, χ = -0.0521 eV⁻¹, U = 3.250 eV
Eu (atom 45 and its equivalents): n₀ = 6.1130, χ₀ = -0.0772 eV⁻¹, χ = -0.0600 eV⁻¹, U = 3.704 eV
Eu (atom 46 and its equivalents): n₀ = 6.1101, χ₀ = -0.0671 eV⁻¹, χ = -0.0549 eV⁻¹, U = 3.310 eV
Eu (atom 47 and its equivalents): n₀ = 6.1101, χ₀ = -0.0671 eV⁻¹, χ = -0.0549 eV⁻¹, U = 3.310 eV

U by element, polymorph S4. The U used comes from the state before the last search, as the mean over that element's sites, and the last column is how far it moves when recalculated in that search's lowest state
element  U used (eV)  from             change (eV)
Cr       3.59         linear response  0.02
Eu       3.0          linear response  0.42

Occupation-matrix control in r²SCAN+U, polymorph S4, Cr with 3 electrons: 12 of 12 starts converged, and the lowest 11 end within 1 meV an ion of each other
above lowest (eV an ion)  gap (eV)  moments (μB)
0.0000                    0.31      Cr +2.41,+2.41 Eu |m| 5.91 to 5.92

Occupation-matrix control in r²SCAN+U, polymorph S4, Eu with 6 electrons: 11 of 11 starts converged (its two orbital bases give 11 distinct high-spin fillings), and the lowest 10 are listed
start                                              above lowest (eV an ion)  gap (eV)  moments (μB)
↑ z3 xz2 yz2 z(x2-y2) xyz x(x2-3y2), ↓ none        0.0000                    0.31      Cr +2.41,+2.41 Eu |m| 5.91 to 5.92
↑ z3 xz2 z(x2-y2) xyz x(x2-3y2) y(3x2-y2), ↓ none  0.0000                    0.31      Cr +2.41,+2.41 Eu |m| 5.91 to 5.92
↑ y3 z3 x(y2-z2) y(z2-x2) z(x2-y2) xyz, ↓ none     0.0000                    0.31      Cr +2.41,+2.41 Eu |m| 5.91 to 5.92
↑ x3 y3 z3 x(y2-z2) z(x2-y2) xyz, ↓ none           0.0000                    0.31      Cr +2.41,+2.41 Eu |m| 5.91 to 5.92
↑ z3 xz2 yz2 z(x2-y2) xyz y(3x2-y2), ↓ none        0.0000                    0.31      Cr +2.41,+2.41 Eu |m| 5.91 to 5.92
↑ x3 y3 z3 x(y2-z2) y(z2-x2) xyz, ↓ none           0.0000                    0.31      Cr +2.41,+2.41 Eu |m| 5.91 to 5.92
↑ z3 yz2 z(x2-y2) xyz x(x2-3y2) y(3x2-y2), ↓ none  0.0000                    0.31      Cr +2.41,+2.41 Eu |m| 5.91 to 5.92
↑ x3 y3 z3 y(z2-x2) z(x2-y2) xyz, ↓ none           0.0000                    0.31      Cr +2.41,+2.41 Eu |m| 5.91 to 5.92
↑ x3 y3 z3 x(y2-z2) y(z2-x2) z(x2-y2), ↓ none      0.0001                    0.31      Cr +2.41,+2.41 Eu |m| 5.91 to 5.92
↑ x3 y3 x(y2-z2) y(z2-x2) z(x2-y2) xyz, ↓ none     0.0862                    0.14      Cr +2.41,+2.41 Eu |m| 5.89 to 5.92

U-ramping in r²SCAN+U, polymorph S4
share of U  E (eV)         gap (eV)
0           -114212.75838  0.0
0.1         -114208.97605  0.0
0.2         -114208.3031   0.0
0.4         -114207.01758  0.01
0.6         -114205.81878  0.056
0.8         -114204.6944   0.114
1           -114203.62447  0.312

The routes to the ground state at that U, polymorph S4. Each is named for its start, which the run is free to leave. The fillings tried have the nominal charge's count of electrons, or one within an electron of it. Where none of them beat the state that the search began with, an element's lowest filling is that state's
route                          E (eV)         gap (eV)  moments (μB)
lowest of all                  -114206.68865  0.31      Cr +2.41,+2.41 Eu +5.92,+5.92,+5.92,+5.92,+5.91,+5.91
each element's lowest filling  -114206.45734  0.175     Cr +2.41,+2.41 Eu +5.90,+5.92,+5.92,+5.92,+5.89,+5.91
Our code's search              -114206.68862  0.31      Cr +2.41,+2.41 Eu +5.92,+5.92,+5.92,+5.92,+5.91,+5.91
U-ramping                      -114203.62447  0.312     Cr -2.41,-2.41 Eu +0.00,+5.91,+5.92,-5.92,+5.91,+5.91

Unlike fillings after relaxation of the cell and atoms in r²SCAN+U+D4, polymorph S4. The spin orders are calculated on filling 2
state      atoms  volume (Å³ an atom)  space group  E (eV)         gap (eV)  moments (μB)
filling 1  48     12.297               Cc           -114211.25181  1.428     Cr +2.48,+2.48 Eu +5.91,+5.91,+5.91,+5.91,+5.91,+5.91
filling 2  48     12.297               Cc           -114211.25181  1.428     Cr +2.48,+2.48 Eu +5.91,+5.91,+5.91,+5.91,+5.91,+5.91

The primitive cell to which the supercells and wavevectors below refer, and its spins, polymorph S4
a =   0.1086  -0.0004  -5.2995  (Å; length 5.301)
b =   0.0009  -5.5182  -0.0004  (Å; length 5.518)
c = -20.1830  -2.7556   0.0030  (Å; length 20.370)
element  fractional position   moment (μB)
Cr       0.4032 0.6685 0.9497  +2.48
Cr       0.9032 0.3807 0.9497  +2.48
Eu       0.2137 0.0129 0.4559  +5.91
Eu       0.5960 0.6466 0.2002  +5.91
Eu       0.7138 0.5295 0.4559  +5.92
Eu       0.0961 0.1536 0.2002  +5.91
Eu       0.8297 0.4037 0.7113  +5.92
Eu       0.3297 0.8837 0.7113  +5.91

Collinear spin orders in r²SCAN+U, polymorph S4, with the occupation matrices held (which in tests changed such energies by up to about a third): the lowest 14 of 34, each against parallel spins in its own supercell (rows of the matrix on the primitive cell)
supercell    spins             above parallel (meV a primitive cell)  gap (eV)
100/011/002  uuuddududduddudu  -3.898                                 1.53
100/020/001  ddduudduuuduuddu  -3.760                                 1.53
100/020/001  uudduuuudddduudd  -3.224                                 1.53
100/010/001  uuuddudu          -2.678                                 1.41
100/010/001  uuuuddud          -2.408                                 1.41
100/020/001  dduuuuuuuudddddd  -2.222                                 1.54
100/020/001  dddddduuuuuuuudd  -2.222                                 1.54
100/020/001  dduddddduududuuu  -2.196                                 1.53
100/020/001  uuududddddududud  -0.964                                 1.53
101/010/002  ddududddddduduuu  -0.921                                 1.43
100/010/001  uuuddduu          -0.656                                 1.41
100/010/001  uuuududd          -0.278                                 1.41
100/010/001  uudddddd          1.131                                  1.42
100/010/001  uuududdd          1.426                                  1.42

The order that is called the lowest from here on, polymorph S4
uuuddududduddudu in 100/011/002

Heisenberg fit, E = −Σ J s·s′ over pairs of unit spins within 7.0 Å, polymorph S4: 34 orders, rms energy 12.232 meV, rms miss of an order that is left out 0.239 meV
pair   distance (Å)  pairs a cell  J (meV)         error (meV)
Cr–Cr  3.09–3.09     2             5.320           0.023
Cr–Cr  4.74–4.74     2             0.041           0.024
Cr–Cr  5.30–5.30     2             0.096           0.026
Cr–Cr  5.52–5.52     2             -0.317          0.024
Cr–Eu  4.85–4.85     2             -0.004          0.024
Cr–Eu  5.17–5.17     2             0.006           0.023
Cr–Eu  5.76–5.76     4             0.032           0.016
Cr–Eu  6.02–6.02     2             0.008           0.022
Cr–Eu  6.31–6.35     4             0.001           0.014
Cr–Eu  6.55–6.72     6             0.032           0.012
Cr–Eu  6.93–6.97     4             0.061           0.013
Eu–Eu  3.75–3.91     12            -0.135          0.004
Eu–Eu  5.18–5.30     10            0.008           0.007
Eu–Eu  5.52–5.52     6             -0.011          0.009
Eu–Eu  6.18–6.27     8             -0.002          0.005
Eu–Eu  6.60–6.69     8             not determined




Classical Monte Carlo on the fitted couplings, without anisotropy, polymorph S4. Those that aren't determined keep the damped fit's own values. The order parameter m is the root of the spins' share in their strongest wavevector, and the other columns are the largest cell's. χ is from the net moment's mean square with nothing subtracted, so in a cell with a net moment it grows with the cell
T (K)  m, 576 spins  m, 1024 spins  m, 4608 spins  C (k_B a spin)  χ (μB/T a spin)  net moment / saturation  wavevector
0.917  0.526         0.539          0.468          1.31            1.24             0.006                    0 0 0.25
1.22   0.446         0.378          0.356          1.80            1.32             0.007                    0 0.5 0.25
1.61   0.405         0.427          0.359          0.67            1.59             0.009                    0 0.5 0.25
2      0.459         0.450          0.312          0.57            1.41             0.010                    0 0.5 0
2.65   0.433         0.388          0.324          0.42            1.25             0.010                    0 0.5 0.5
3.52   0.407         0.391          0.351          0.37            1.12             0.011                    0 0.5 0.25
4.67   0.388         0.369          0.338          0.34            1                0.012                    0 0.5 0.25
5.77   0.382         0.341          0.320          0.33            0.885            0.013                    0 0.5 0.25
7.66   0.361         0.343          0.280          0.33            0.8              0.014                    0 0.5 0.5
10     0.315         0.278          0.216          0.32            0.533            0.013                    0 0.5 0.25
12.6   0.286         0.248          0.165          0.34            0.451            0.014                    0 0.5 0.25
16.7   0.249         0.207          0.120          0.30            0.391            0.014                    0 0.5 0.25

Peaks in that Monte Carlo, polymorph S4
spins  peak of m's variance (K)  maximum of smoothed C (K)  its height (k_B a spin)
576    0.92                      0.984                      1.52
1024   3.6                       1.13                       1.52
4608   0.97                      1.13                       1.66
peak of m's variance for 8 sets of couplings drawn from the fit's errors, each cooled through half as many temperatures, 576 spins (K): 1.06, 1.07, 1.09, 1.07, 0.93, 1.06, 1.06, 1.06
their standard deviation (K): 0.05
m at the lowest temperature (0.917 K), from the smallest cell to the largest: 0.526, 0.539, 0.468
the largest cell's strongest wavevector at the 1 temperatures below the peak: 0 0 0.25 at 1
its highest m there: 0.468, too low to establish an order with one wavevector
m stays large well above the peak of its variance, so that peak may lie below the temperature at which the order is lost

The lowest order after its own relaxation in r²SCAN+U+D4, polymorph S4. A supercell has its own k-mesh, so this energy doesn't compare with the primitive cell's
state         atoms  volume (Å³ an atom)  space group  E (eV)         gap (eV)  moments (μB)
lowest order  96     12.297               Cc           -228422.51259  1.538     Cr +2.48,+2.48,-2.48,-2.48 Eu |m| 5.91 to 5.91



Our DFT code, the run with spin–orbit coupling, polymorph S4. Fully relativistic potentials give this energy a zero of its own.
  R²SCAN+U gives a shell that isn't half full too little orbital moment, in an f shell by several times, so its orbital and total
  moments here are unreliable
Magnetization: |M| = 3.9721 μB,  M = (+3.9721, +0.0024, +0.0047) μB
E sigma→0 (E₀):  -228099.764486 eV
--- Hubbard shell moments (per corrected site; Tr N in electrons; μ in μ_B) ---
  shell 0 (Cr): Tr N=4.1554  μ_S=(+2.8720, +0.0000, +0.0001)  μ_L=(-0.0290, +0.0004, -0.0001)  μ=(+2.8430, +0.0004, +0.0000)
  shell 1 (Cr): Tr N=4.1953  μ_S=(-0.9698, +0.0003, -0.0007)  μ_L=(+0.0103, -0.0007, +0.0240)  μ=(-0.9595, -0.0005, +0.0233)
  shell 2 (Eu): Tr N=6.1063  μ_S=(+5.9348, -0.0000, +0.0000)  μ_L=(-0.3697, -0.0000, -0.0016)  μ=(+5.5651, -0.0000, -0.0015)
  shell 3 (Eu): Tr N=6.1066  μ_S=(-5.9353, -0.0002, -0.0001)  μ_L=(+0.3702, +0.0015, +0.0008)  μ=(-5.5652, +0.0013, +0.0008)
  shell 4 (Eu): Tr N=6.1063  μ_S=(+5.9350, +0.0000, +0.0000)  μ_L=(-0.3698, -0.0000, -0.0017)  μ=(+5.5652, -0.0000, -0.0016)
  (the other shells' lines are left out)

Our DFT code, high-frequency dielectric tensor by linear response in HSE06, polymorph S4, and the hybrid's share of exact exchange
  4.830   -0.004   -0.089
 -0.004    4.445   -0.000
 -0.089   -0.000    4.468
3 / trace = 3 / 13.742 = 0.218
Our DFT code warned that the k-mesh looks too coarse for this response.

On the structure relaxed in r2SCAN+EpsX+D4, polymorph S4 (96 atoms, Cc, 12.085 Å³ an atom). The gaps are between the points of a coarse k-mesh, and so are upper limits
method and order                E (eV)         gap (eV)  net moment (μB)  moments (μB)
r2SCAN+EpsX+D4, lowest order    -228373.60897  3.853     0.0              Cr +2.45,+2.45,-2.45,-2.45 Eu |m| 5.91 to 5.91
r2SCAN+EpsX+D4, parallel spins  -228373.59373  3.695     84.0             Cr +2.45,+2.45,+2.45,+2.45 Eu |m| 5.91 to 5.91
HSE06+D4, lowest order          -228037.06299  2.827     0.0              Cr +2.43,+2.43,-2.43,-2.43 Eu |m| 5.89 to 5.89

The lowest order's own cell after that relaxation, and its moments over 0.3 μB, polymorph S4
a =  -0.1086   0.0002   5.2723  (Å; length 5.273)
b =   0.0006 -10.9751  -0.0004  (Å; length 10.975)
c =  20.0500  -2.7448  -0.0060  (Å; length 20.237)
element  fractional position   moment (μB)
Cr       0.5967 0.8085 0.0503  +2.45
Cr       0.0968 0.6658 0.0503  +2.45
Eu       0.7863 0.2344 0.5441  +5.91
Eu       0.4039 0.4232 0.8002  -5.91
Eu       0.2863 0.4930 0.5441  -5.91
Eu       0.9039 0.1766 0.8002  +5.91
Eu       0.1697 0.5578 0.2882  -5.91
Eu       0.6697 0.7976 0.2882  +5.91
Cr       0.5968 0.3085 0.0503  -2.45
Cr       0.0968 0.1658 0.0503  -2.45
Eu       0.7863 0.7344 0.5441  +5.91
Eu       0.4039 0.9232 0.8002  -5.91
Eu       0.2863 0.9930 0.5441  -5.91
Eu       0.9039 0.6766 0.8002  +5.91
Eu       0.1697 0.0578 0.2882  -5.91
Eu       0.6697 0.2976 0.2882  +5.91

Starting structure, polymorph S5, from a relaxation in r²SCAN+rVV10 that didn't meet its tolerances
atoms  volume (Å³ an atom)
48     12.270

Our DFT code, linear response in r²SCAN+U, polymorph S5, in a first state, with U in = Cr 4.0 eV, Eu 4.0 eV, cell repeated 2×1×1
Crystal: 96 atoms, lattice volume = 1177.911 Å³
Cr (atom 32 and its equivalents): n₀ = 4.1702, χ₀ = -0.2031 eV⁻¹, χ = -0.1176 eV⁻¹, U = 3.578 eV
Cr (atom 33 and its equivalents): n₀ = 4.1702, χ₀ = -0.2031 eV⁻¹, χ = -0.1176 eV⁻¹, U = 3.578 eV
Eu (atom 42 and its equivalents): n₀ = 6.0914, χ₀ = -0.0490 eV⁻¹, χ = -0.0434 eV⁻¹, U = 2.651 eV
Eu (atom 43 and its equivalents): n₀ = 6.0913, χ₀ = -0.0543 eV⁻¹, χ = -0.0469 eV⁻¹, U = 2.912 eV
Eu (atom 44 and its equivalents): n₀ = 6.0914, χ₀ = -0.0490 eV⁻¹, χ = -0.0434 eV⁻¹, U = 2.650 eV
Eu (atom 45 and its equivalents): n₀ = 6.0913, χ₀ = -0.0543 eV⁻¹, χ = -0.0469 eV⁻¹, U = 2.913 eV
Eu (atom 46 and its equivalents): n₀ = 6.0912, χ₀ = -0.0510 eV⁻¹, χ = -0.0447 eV⁻¹, U = 2.758 eV
Eu (atom 47 and its equivalents): n₀ = 6.0912, χ₀ = -0.0510 eV⁻¹, χ = -0.0447 eV⁻¹, U = 2.758 eV

Our DFT code, linear response in r²SCAN+U, polymorph S5, in the lowest state of an earlier search, with U in = Cr 3.58 eV, Eu 2.77 eV, cell repeated 2×1×1
Crystal: 96 atoms, lattice volume = 1177.911 Å³
Cr (atom 32 and its equivalents): n₀ = 4.1822, χ₀ = -0.2108 eV⁻¹, χ = -0.1190 eV⁻¹, U = 3.658 eV
Cr (atom 33 and its equivalents): n₀ = 4.1822, χ₀ = -0.2108 eV⁻¹, χ = -0.1190 eV⁻¹, U = 3.658 eV
Eu (atom 42 and its equivalents): n₀ = 6.1158, χ₀ = -0.0764 eV⁻¹, χ = -0.0592 eV⁻¹, U = 3.811 eV
Eu (atom 43 and its equivalents): n₀ = 6.1194, χ₀ = -0.0882 eV⁻¹, χ = -0.0654 eV⁻¹, U = 3.938 eV
Eu (atom 44 and its equivalents): n₀ = 6.1158, χ₀ = -0.0762 eV⁻¹, χ = -0.0591 eV⁻¹, U = 3.806 eV
Eu (atom 45 and its equivalents): n₀ = 6.1194, χ₀ = -0.0882 eV⁻¹, χ = -0.0654 eV⁻¹, U = 3.938 eV
Eu (atom 46 and its equivalents): n₀ = 6.1168, χ₀ = -0.0727 eV⁻¹, χ = -0.0581 eV⁻¹, U = 3.449 eV
Eu (atom 47 and its equivalents): n₀ = 6.1168, χ₀ = -0.0727 eV⁻¹, χ = -0.0581 eV⁻¹, U = 3.449 eV

Our DFT code, linear response in r²SCAN+U, polymorph S5, in the lowest state of an earlier search, with U in = Cr 3.66 eV, Eu 3.73 eV, cell repeated 2×1×1
Crystal: 96 atoms, lattice volume = 1177.911 Å³
Cr (atom 32 and its equivalents): n₀ = 4.1801, χ₀ = -0.2063 eV⁻¹, χ = -0.1185 eV⁻¹, U = 3.591 eV
Cr (atom 33 and its equivalents): n₀ = 4.1801, χ₀ = -0.2063 eV⁻¹, χ = -0.1185 eV⁻¹, U = 3.591 eV
Eu (atom 42 and its equivalents): n₀ = 6.0963, χ₀ = -0.0524 eV⁻¹, χ = -0.0457 eV⁻¹, U = 2.783 eV
Eu (atom 43 and its equivalents): n₀ = 6.0969, χ₀ = -0.0599 eV⁻¹, χ = -0.0504 eV⁻¹, U = 3.140 eV
Eu (atom 44 and its equivalents): n₀ = 6.0963, χ₀ = -0.0524 eV⁻¹, χ = -0.0457 eV⁻¹, U = 2.781 eV
Eu (atom 45 and its equivalents): n₀ = 6.0969, χ₀ = -0.0599 eV⁻¹, χ = -0.0504 eV⁻¹, U = 3.140 eV
Eu (atom 46 and its equivalents): n₀ = 6.0963, χ₀ = -0.0552 eV⁻¹, χ = -0.0475 eV⁻¹, U = 2.921 eV
Eu (atom 47 and its equivalents): n₀ = 6.0963, χ₀ = -0.0552 eV⁻¹, χ = -0.0475 eV⁻¹, U = 2.921 eV

Our DFT code, linear response in r²SCAN+U, polymorph S5, in the lowest state of the search below, with U in = Cr 3.59 eV, Eu 2.95 eV, cell repeated 2×1×1
Crystal: 96 atoms, lattice volume = 1177.911 Å³
Cr (atom 32 and its equivalents): n₀ = 4.1820, χ₀ = -0.2099 eV⁻¹, χ = -0.1189 eV⁻¹, U = 3.643 eV
Cr (atom 33 and its equivalents): n₀ = 4.1820, χ₀ = -0.2099 eV⁻¹, χ = -0.1189 eV⁻¹, U = 3.643 eV
Eu (atom 42 and its equivalents): n₀ = 6.1118, χ₀ = -0.0647 eV⁻¹, χ = -0.0535 eV⁻¹, U = 3.231 eV
Eu (atom 43 and its equivalents): n₀ = 6.1148, χ₀ = -0.0810 eV⁻¹, χ = -0.0621 eV⁻¹, U = 3.758 eV
Eu (atom 44 and its equivalents): n₀ = 6.1118, χ₀ = -0.0646 eV⁻¹, χ = -0.0534 eV⁻¹, U = 3.224 eV
Eu (atom 45 and its equivalents): n₀ = 6.1148, χ₀ = -0.0810 eV⁻¹, χ = -0.0621 eV⁻¹, U = 3.758 eV
Eu (atom 46 and its equivalents): n₀ = 6.1127, χ₀ = -0.0689 eV⁻¹, χ = -0.0560 eV⁻¹, U = 3.344 eV
Eu (atom 47 and its equivalents): n₀ = 6.1127, χ₀ = -0.0689 eV⁻¹, χ = -0.0560 eV⁻¹, U = 3.344 eV

U by element, polymorph S5. The U used comes from the state before the last search, as the mean over that element's sites, and the last column is how far it moves when recalculated in that search's lowest state
element  U used (eV)  from             change (eV)
Cr       3.59         linear response  0.05
Eu       2.95         linear response  0.49

Occupation-matrix control in r²SCAN+U, polymorph S5, Cr with 3 electrons: 12 of 12 starts converged (the shell has 10 high-spin fillings), and the lowest 10 are listed
start                  above lowest (eV an ion)  gap (eV)  moments (μB)
↑ xz yz xy, ↓ none     0.0000                    0.27      Cr +2.41,+2.41 Eu |m| 5.91 to 5.92
↑ xz yz x2-y2, ↓ none  0.0001                    0.27      Cr +2.41,+2.41 Eu |m| 5.91 to 5.92
↑ z2 xz xy, ↓ none     0.0002                    0.26      Cr +2.41,+2.41 Eu |m| 5.91 to 5.92
↑ z2 yz x2-y2, ↓ none  0.0002                    0.27      Cr +2.41,+2.41 Eu |m| 5.91 to 5.92
↑ z2 xz x2-y2, ↓ none  0.0002                    0.27      Cr +2.41,+2.41 Eu |m| 5.91 to 5.92
↑ yz x2-y2 xy, ↓ none  0.0003                    0.26      Cr +2.41,+2.41 Eu |m| 5.91 to 5.92
↑ xz x2-y2 xy, ↓ none  0.0004                    0.26      Cr +2.41,+2.41 Eu |m| 5.91 to 5.92
↑ z2 xz yz, ↓ none     0.0004                    0.26      Cr +2.41,+2.41 Eu |m| 5.91 to 5.92
↑ z2 yz xy, ↓ none     0.0004                    0.27      Cr +2.41,+2.41 Eu |m| 5.91 to 5.92
↑ z2 x2-y2 xy, ↓ none  0.0028                    0.26      Cr -2.41,-2.41 Eu |m| 5.91 to 5.92

Occupation-matrix control in r²SCAN+U, polymorph S5, Eu with 6 electrons: 11 of 11 starts converged, and the lowest 10 end within 1 meV an ion of each other
above lowest (eV an ion)  gap (eV)  moments (μB)
0.0000                    0.27      Cr +2.41,+2.41 Eu |m| 5.91 to 5.92

U-ramping in r²SCAN+U, polymorph S5
share of U  E (eV)         gap (eV)
0           -114203.59191  0.0
0.1         -114205.97924  0.0
0.2         -114200.41263  0.0
0.4         -114206.96334  0.012
0.6         -114208.83138  0.042
0.8         -114207.70247  0.099
1           -114206.63124  0.256

The routes to the ground state at that U, polymorph S5. Each is named for its start, which the run is free to leave. The fillings tried have the nominal charge's count of electrons, or one within an electron of it. Where none of them beat the state that the search began with, an element's lowest filling is that state's
route                          E (eV)         gap (eV)  moments (μB)
lowest of all                  -114206.63662  0.267     Cr +2.41,+2.41 Eu +5.92,+5.92,+5.92,+5.92,+5.91,+5.91
each element's lowest filling  -114206.63633  0.266     Cr +2.41,+2.41 Eu +5.92,+5.92,+5.92,+5.92,+5.91,+5.91
Our code's search              -114191.76025  0.836     Cr -2.40,+2.40 Eu +1.96,-0.00,-1.96,-0.00,+5.91,-1.96
U-ramping                      -114206.63124  0.256     Cr -2.41,-2.41 Eu +5.92,+5.91,-5.92,+5.91,+5.91,+5.91

Unlike fillings after relaxation of the cell and atoms in r²SCAN+U+D4, polymorph S5. The spin orders are calculated on filling 1
state      atoms  volume (Å³ an atom)  space group  E (eV)         gap (eV)  moments (μB)
filling 1  48     12.293               Cc           -114211.22056  1.414     Cr +2.48,+2.48 Eu +5.91,+5.91,+5.91,+5.91,+5.91,+5.91
filling 2  48     12.293               Cc           -114211.22052  1.417     Cr +2.48,+2.48 Eu +5.91,+5.91,+5.91,+5.91,+5.91,+5.91
filling 3  48     12.281               Cc           -114208.70776  1.189     Cr +0.82,+0.82 Eu +5.91,+5.91,+5.91,+5.91,+5.91,+5.91

The same in HSE06+D4, polymorph S5
state      E (eV)         gap (eV)  moments (μB)
filling 1  -114018.27299  2.76      Cr +2.46,+2.46 Eu +5.90,+5.90,+5.90,+5.90,+5.90,+5.90
filling 3  -114018.2887   2.731     Cr +2.45,+2.45 Eu +5.90,+5.90,+5.90,+5.90,-5.90,+5.90

The primitive cell to which the supercells and wavevectors below refer, and its spins, polymorph S5
a =   0.3774   0.0000  -5.2856  (Å; length 5.299)
b =  -0.0000  -5.5127   0.0000  (Å; length 5.513)
c = -20.2502   2.7563  -0.0041  (Å; length 20.437)
element  fractional position   moment (μB)
Cr       0.3770 0.6744 0.0615  +2.48
Cr       0.8770 0.3862 0.0615  +2.48
Eu       0.2840 0.5334 0.5674  +5.91
Eu       0.6182 0.9017 0.3118  +5.91
Eu       0.7840 0.0332 0.5674  +5.91
Eu       0.1182 0.4093 0.3118  +5.91
Eu       0.7577 0.1627 0.8230  +5.91
Eu       0.2577 0.6594 0.8230  +5.91

Collinear spin orders in r²SCAN+U, polymorph S5, with the occupation matrices held (which in tests changed such energies by up to about a third): the lowest 14 of 35, each against parallel spins in its own supercell (rows of the matrix on the primitive cell)
supercell    spins             above parallel (meV a primitive cell)  gap (eV)
100/011/002  uuuddududduddudu  -3.468                                 1.52
100/020/001  ddduudduuuduuddu  -3.341                                 1.52
100/020/001  uudduuuudddduudd  -2.957                                 1.52
100/020/001  uuduuuuudddduddd  -2.558                                 1.52
100/020/001  uudduduudddududd  -2.229                                 1.52
100/010/001  uuuddudu          -2.224                                 1.40
100/020/001  dduuuuuuuudddddd  -2.029                                 1.53
100/010/001  uuuuddud          -1.961                                 1.40
100/020/001  uuuuuuddddududuu  -1.335                                 1.52
100/020/001  uuuududduuddudud  -0.680                                 1.41
100/010/001  uuuududd          -0.094                                 1.40
100/010/001  uududuuu          0.289                                  1.40
100/010/001  uudddddd          1.131                                  1.41
100/010/001  uuududdd          1.414                                  1.41

The order that is called the lowest from here on, polymorph S5
uuuddududduddudu in 100/011/002

Heisenberg fit, E = −Σ J s·s′ over pairs of unit spins within 7.0 Å, polymorph S5: 35 orders, rms energy 13.025 meV, rms miss of an order that is left out 0.261 meV
pair   distance (Å)  pairs a cell  J (meV)         error (meV)
Cr–Cr  3.09–3.09     2             5.313           0.021
Cr–Cr  4.73–4.74     2             0.028           0.023
Cr–Cr  5.30–5.30     2             0.074           0.031
Cr–Cr  5.51–5.51     2             -0.314          0.023
Cr–Eu  4.86–4.86     2             0.038           0.026
Cr–Eu  5.17–5.17     2             -0.004          0.025
Cr–Eu  5.76–5.78     4             0.035           0.015
Cr–Eu  6.04–6.04     2             0.013           0.022
Cr–Eu  6.31–6.32     4             0.002           0.014
Cr–Eu  6.55–6.71     6             0.022           0.012
Cr–Eu  6.90–6.97     4             0.048           0.013
Eu–Eu  3.79–3.85     12            -0.115          0.004
Eu–Eu  5.19–5.30     10            0.009           0.008
Eu–Eu  5.51–5.51     6             -0.018          0.008
Eu–Eu  6.22–6.24     8             0.002           0.005
Eu–Eu  6.64–6.66     8             not determined

Our DFT code, HSE06, polymorph S5, the lowest order, run in supercell 100/011/002
Crystal: 96 atoms, lattice volume = 1180.126 Å³
Magnetization: 0.0000 μB (426.0000 up, 426.0000 down)
Absolute magnetization: 85.8247 μB (∫|ρ↑−ρ↓|, with the PAW one-centre terms)
E sigma→0 (E₀):  -228017.208642 eV

Our DFT code, HSE06, polymorph S5, a rival (uuuddudu in 100/010/001), run in supercell 100/011/002
Crystal: 96 atoms, lattice volume = 1180.126 Å³
Magnetization: 12.0000 μB (432.0000 up, 420.0000 down)
Absolute magnetization: 85.8799 μB (∫|ρ↑−ρ↓|, with the PAW one-centre terms)
E sigma→0 (E₀):  -228017.202612 eV


Classical Monte Carlo on the fitted couplings, without anisotropy, polymorph S5. Those that aren't determined keep the damped fit's own values. The order parameter m is the root of the spins' share in their strongest wavevector, and the other columns are the largest cell's. χ is from the net moment's mean square with nothing subtracted, so in a cell with a net moment it grows with the cell
T (K)  m, 576 spins  m, 1024 spins  m, 4608 spins  C (k_B a spin)  χ (μB/T a spin)  net moment / saturation  wavevector
2.82   0.428         0.423          0.323          0.40            1.24             0.011                    0 0.5 0.5
3.74   0.404         0.396          0.378          0.37            1.23             0.012                    0 0.5 0.25
4.96   0.376         0.360          0.318          0.34            0.99             0.013                    0 0.5 0.5
6.14   0.382         0.360          0.306          0.34            0.881            0.013                    0 0.5 0.5
8.15   0.344         0.320          0.240          0.32            0.625            0.013                    0 0.5 0.25
10.1   0.313         0.301          0.214          0.33            0.543            0.013                    0 0.5 0
13.4   0.272         0.234          0.152          0.31            0.452            0.014                    0 0.5 0.25
17.7   0.245         0.199          0.113          0.24            0.393            0.015                    0 0.5 0.25
21.9   0.227         0.179          0.097          0.25            0.312            0.015                    0 0.417 0.25

Peaks in that Monte Carlo, polymorph S5
spins  peak of m's variance (K)  maximum of smoothed C (K)  its height (k_B a spin)
576    7.8                       0.975                      1.46
1024   3.73                      0.909                      1.54
4608   8.8                       0.909 (the coldest run)    1.94
peak of m's variance for 8 sets of couplings drawn from the fit's errors, each cooled through half as many temperatures, 576 spins (K): 1.59, 1.66, 1.61, 1.63, 1.63, 1.6, 1.63, 1.04
their standard deviation (K): 0.21
m at the lowest temperature (0.909 K), from the smallest cell to the largest: 0.459, 0.488, 0.381
the largest cell's strongest wavevector at the 35 temperatures below the peak: 0 0.5 0.25 at 20; 0 0.5 0.5 at 9; 0 0.5 0 at 6
its highest m there: 0.452, too low to establish an order with one wavevector

The lowest order after its own relaxation in r²SCAN+U+D4, polymorph S5. A supercell has its own k-mesh, so this energy doesn't compare with the primitive cell's
state         atoms  volume (Å³ an atom)  space group  E (eV)         gap (eV)  moments (μB)
lowest order  96     12.293               Cc           -228422.44922  1.523     Cr +2.48,+2.48,-2.48,-2.48 Eu |m| 5.91 to 5.91



Our DFT code, the run with spin–orbit coupling, polymorph S5. Fully relativistic potentials give this energy a zero of its own.
  R²SCAN+U gives a shell that isn't half full too little orbital moment, in an f shell by several times, so its orbital and total
  moments here are unreliable
Magnetization: |M| = 0.0015 μB,  M = (-0.0000, -0.0015, +0.0000) μB
E sigma→0 (E₀):  -228105.251426 eV
--- Hubbard shell moments (per corrected site; Tr N in electrons; μ in μ_B) ---
  shell 0 (Cr): Tr N=4.1575  μ_S=(+2.8771, +0.0000, -0.0000)  μ_L=(-0.0288, +0.0004, +0.0001)  μ=(+2.8483, +0.0004, +0.0000)
  shell 1 (Cr): Tr N=4.1575  μ_S=(+2.8770, -0.0000, -0.0000)  μ_L=(-0.0288, -0.0003, +0.0001)  μ=(+2.8482, -0.0004, +0.0000)
  shell 2 (Eu): Tr N=6.1083  μ_S=(+5.9356, +0.0003, -0.0001)  μ_L=(-0.3682, -0.0032, +0.0005)  μ=(+5.5675, -0.0029, +0.0004)
  shell 3 (Eu): Tr N=6.1078  μ_S=(-5.9354, -0.0002, -0.0000)  μ_L=(+0.3691, +0.0015, +0.0004)  μ=(-5.5663, +0.0013, +0.0004)
  shell 4 (Eu): Tr N=6.1083  μ_S=(-5.9356, +0.0003, +0.0001)  μ_L=(+0.3683, -0.0032, -0.0005)  μ=(-5.5674, -0.0029, -0.0004)
  (the other shells' lines are left out)

Our DFT code, high-frequency dielectric response in HSE06, polymorph S5
The run left the spins that it started with, so it sets no share of exact exchange, and the final method is HSE06+D4.

On the structure relaxed in HSE06+D4, polymorph S5 (96 atoms, Cc, 12.059 Å³ an atom). The gaps are between the points of a coarse k-mesh, and so are upper limits
method and order          E (eV)         gap (eV)  net moment (μB)  moments (μB)
HSE06+D4, lowest order    -228036.93895  2.856     0.0              Cr +2.43,+2.43,-2.43,-2.43 Eu |m| 5.89 to 5.89
HSE06+D4, parallel spins  -228036.92264  2.732     60.0             Cr +2.43,+2.43,+2.43,+2.43 Eu |m| 5.89 to 5.89
runs in which some moments turned over or changed size, to under a third, and which so ended in another state than they started in: that relaxation; the first row; the second row
the first row thereby came back to the order in which that relaxation began

The lowest order's own cell after that relaxation, and its moments over 0.3 μB, polymorph S5. Some moments turned over or were lost in that relaxation, so this is no longer the lowest order
a =  -0.3750   0.0000   5.2546  (Å; length 5.268)
b =  -0.0002 -10.9609  -0.0001  (Å; length 10.961)
c =  20.1001   2.7407   0.0025  (Å; length 20.286)
element  fractional position   moment (μB)
Cr       0.6236 0.3059 0.9385  +2.43
Cr       0.1236 0.1629 0.9385  +2.43
Eu       0.7140 0.9830 0.4326  +5.89
Eu       0.3826 0.2950 0.6887  +1.97
Eu       0.2140 0.7329 0.4326  -5.89
Eu       0.8826 0.0489 0.6887  +5.89
Eu       0.2429 0.6697 0.1765  -5.89
Eu       0.7428 0.9181 0.1765  +5.89
Cr       0.6235 0.8059 0.9385  -2.43
Cr       0.1235 0.6629 0.9385  -2.43
Eu       0.7140 0.4830 0.4325  +5.89
Eu       0.3826 0.7950 0.6887  -5.89
Eu       0.2140 0.2329 0.4326  -5.89
Eu       0.8826 0.5488 0.6887  +5.89
Eu       0.2428 0.1697 0.1765  -5.89
Eu       0.7429 0.4181 0.1765  +5.89
